# A shear to the peak of the stress for S15: Fe2CN2O

Its self-consistent runs, the preliminary ones and those for corrections included. Energies and band edges depend on the program, functional, cutoff and k-points
| Program | Functional | Cutoff (eV) | Cell | Å³/atom | k-points | Energy (eV) | Pressure (GPa) | Largest force (eV/Å) |
| --- | --- | --- | --- | --- | --- | --- | --- | --- |
| Our DFT code | r2scan+rvv10 (spin) | 500 | Fe8C4O4N8 | 10.042 | 26 | −42234.89497 | −0.859 | 0.2732 |
| Our DFT code | r2scan+rvv10 (spin) | 500 | Fe8C4O4N8 | 9.985 | 82 | −42234.91176 | −0.000 | 0.0002 |
| Our DFT code | r2scan+rvv10 (spin) | 500 | Fe8C4O4N8 | 9.985 | 194 | −42234.91173 | −0.005 | 0.0016 |
| Our DFT code | r2scan+rvv10 (spin) | 500 | Fe8C4O4N8 | 9.985 | 155 | −42234.90823 | −0.139 | 0.0020 |
| Our DFT code | r2scan+rvv10 (spin) | 500 | Fe8C4O4N8 | 10.085 | 155 | −42234.87902 | −1.962 | 0.0022 |
| Our DFT code | r2scan+rvv10 (spin) | 500 | Fe8C4O4N8 | 10.085 | 155 | −42234.89582 | −1.313 | 0.0022 |
| Our DFT code | r2scan+rvv10 (spin) | 500 | Fe8C4O4N8 | 10.085 | 155 | −42234.89620 | −1.334 | 0.0007 |
| Our DFT code | r2scan+rvv10 (spin) | 500 | Fe8C4O4N8 | 9.985 | 155 | −42234.90622 | −0.149 | 0.0014 |
| Our DFT code | r2scan+rvv10 (spin) | 500 | Fe8C4O4N8 | 9.985 | 155 | −42234.90486 | −0.139 | 0.0021 |
| Our DFT code | r2scan+rvv10 (spin) | 500 | Fe8C4O4N8 | 9.980 | 155 | −42234.90856 | 0.007 | 0.0022 |
| Our DFT code | r2scan+rvv10 (spin) | 500 | Fe8C4O4N8 | 9.980 | 155 | −42234.90856 | −0.001 | 0.0019 |
| Our DFT code | r2scan+rvv10 (spin) | 500 | Fe8C4O4N8 | 9.966 | 155 | −42234.86247 | −0.130 | 0.0020 |
| Our DFT code | r2scan+rvv10 (spin) | 500 | Fe8C4O4N8 | 9.961 | 155 | −42234.86258 | −0.018 | 0.0006 |
| Our DFT code | r2scan+rvv10 (spin) | 500 | Fe8C4O4N8 | 9.961 | 155 | −42234.86257 | 0.002 | 0.0010 |
| Our DFT code | r2scan+rvv10 (spin) | 500 | Fe8C4O4N8 | 9.935 | 155 | −42234.69844 | −0.005 | 0.0007 |
| Our DFT code | r2scan+rvv10 (spin) | 500 | Fe8C4O4N8 | 9.939 | 155 | −42234.69814 | −0.010 | 0.0013 |
| Our DFT code | r2scan+rvv10 (spin) | 500 | Fe8C4O4N8 | 9.917 | 155 | −42234.39548 | 0.459 | 0.0106 |
| Our DFT code | r2scan+rvv10 (spin) | 500 | Fe8C4O4N8 | 9.952 | 155 | −42234.39763 | 0.147 | 0.0026 |
| Our DFT code | r2scan+rvv10 (spin) | 500 | Fe8C4O4N8 | 9.967 | 155 | −42234.39831 | −0.092 | 0.0094 |
| Our DFT code | r2scan+rvv10 (spin) | 500 | Fe8C4O4N8 | 9.962 | 155 | −42234.39804 | 0.023 | 0.0044 |
| Our DFT code | r2scan+rvv10 (spin) | 500 | Fe8C4O4N8 | 9.962 | 155 | −42234.39822 | 0.013 | 0.0039 |
| Our DFT code | r2scan+rvv10 (spin) | 500 | Fe8C4O4N8 | 9.984 | 155 | −42233.98098 | 1.117 | 0.0096 |
| Our DFT code | r2scan+rvv10 (spin) | 500 | Fe8C4O4N8 | 10.077 | 155 | −42233.99620 | 0.465 | 0.0099 |
| Our DFT code | r2scan+rvv10 (spin) | 500 | Fe8C4O4N8 | 10.138 | 155 | −42234.00078 | 0.011 | 0.0083 |
| Our DFT code | r2scan+rvv10 (spin) | 500 | Fe8C4O4N8 | 10.138 | 155 | −42234.00155 | −0.029 | 0.0103 |
| Our DFT code | r2scan+rvv10 (spin) | 500 | Fe8C4O4N8 | 10.134 | 155 | −42234.00165 | 0.035 | 0.0053 |
| Our DFT code | r2scan+rvv10 (spin) | 500 | Fe8C4O4N8 | 10.136 | 155 | −42234.00190 | 0.008 | 0.0040 |
| Our DFT code | r2scan+rvv10 (spin) | 500 | Fe8C4O4N8 | 10.309 | 155 | −42233.54264 | 0.437 | 0.0088 |
| Our DFT code | r2scan+rvv10 (spin) | 500 | Fe8C4O4N8 | 10.321 | 71 | −42233.56593 | 0.542 | 0.0104 |
| Our DFT code | r2scan+rvv10 (spin) | 500 | Fe8C4O4N8 | 10.377 | 71 | −42233.80278 | 7.089 | 0.0037 |
| Our DFT code | r2scan+rvv10 (spin) | 500 | Fe8C4O4N8 | 10.377 | 155 | −42233.80277 | 7.089 | 0.0043 |
| Our DFT code | r2scan+rvv10 (spin) | 500 | Fe8C4O4N8 | 10.642 | 155 | −42234.43471 | 5.690 | 0.0057 |
| Our DFT code | r2scan+rvv10 (spin) | 500 | Fe8C4O4N8 | 10.836 | 155 | −42234.80823 | 0.398 | 0.0084 |
| Our DFT code | r2scan+rvv10 (spin) | 500 | Fe8C4O4N8 | 10.815 | 155 | −42234.77456 | −0.286 | 0.0013 |
| Our DFT code | r2scan+rvv10 (spin) | 500 | Fe8C4O4N8 | 10.713 | 155 | −42234.78181 | −0.814 | 0.0087 |
| Our DFT code | r2scan+rvv10 (spin) | 500 | Fe8C4O4N8 | 10.756 | 155 | −42234.86682 | −0.156 | 0.0067 |
| Our DFT code | r2scan+rvv10 (spin) | 500 | Fe8C4O4N8 | 10.751 | 155 | −42234.87358 | −0.085 | 0.0028 |
| Our DFT code | r2scan+rvv10 (spin) | 500 | Fe8C4O4N8 | 10.734 | 155 | −42234.85602 | −0.016 | 0.0050 |
| Our DFT code | r2scan+rvv10 (spin) | 500 | Fe8C4O4N8 | 10.683 | 155 | −42234.82394 | 0.200 | 0.0093 |
| Our DFT code | r2scan+rvv10 (spin) | 500 | Fe8C4O4N8 | 10.732 | 155 | −42234.85742 | −0.006 | 0.0050 |
| Our DFT code | r2scan+rvv10 (spin) | 500 | Fe8C4O4N8 | 10.734 | 155 | −42234.85751 | 0.001 | 0.0052 |
| Our DFT code | r2scan+rvv10 (spin) | 500 | Fe8C4O4N8 | 10.049 | 155 | −42234.20603 | −0.083 | 0.0074 |
| Our DFT code | r2scan+rvv10 (spin) | 500 | Fe8C4O4N8 | 10.041 | 155 | −42234.20621 | 0.011 | 0.0082 |
| Our DFT code | r2scan+rvv10 (spin) | 500 | Fe8C4O4N8 | 10.223 | 155 | −42233.78011 | 0.057 | 0.0075 |
| Our DFT code | r2scan+rvv10 (spin) | 500 | Fe8C4O4N8 | 10.220 | 71 | −42233.78474 | 0.043 | 0.0051 |
| Our DFT code | r2scan+rvv10 (spin) | 500 | Fe8C4O4N8 | 10.178 | 155 | −42233.89541 | 0.014 | 0.0132 |
| Our DFT code | r2scan+rvv10 (spin) | 500 | Fe8C4O4N8 | 10.262 | 71 | −42233.67092 | 0.202 | 0.0083 |
| Our DFT code | r2scan+rvv10 (spin) | 500 | Fe8C4O4N8 | 10.276 | 71 | −42233.67337 | 0.036 | 0.0050 |
| Our DFT code | r2scan+rvv10 (spin) | 500 | Fe8C4O4N8 | 10.279 | 71 | −42233.67447 | −0.017 | 0.0077 |
